# Inelastic neutron scattering: Ba5Mg4Br18, polymorph S5

The nominal charges in Ba5Mg4Br18 are Ba +2, Mg +2 and Br -1.

Inelastic neutron scattering of polymorph S5: peaks of a powder's coherent one-phonon spectrum at 20 K, from the learned potential's phonons, averaged over Q from 2 to 10 1/Å
A peak is a bin, 0.49 meV wide, that stands over three combined standard errors above the dip between it and any higher one. The search starts after the first bin that lies wholly above 0.1 THz, and at most the ten highest are listed.
| Energy (meV) | THz | S (fm² per meV and atom) | Standard error of S over ten batches of directions |
| --- | --- | --- | --- |
| 3.7 | 0.88 | 0.3261 | ±0.0033 |
| 8.5 | 2.06 | 0.2607 | ±0.0039 |
| 11.0 | 2.65 | 0.2404 | ±0.0022 |
| 13.4 | 3.24 | 0.2052 | ±0.0019 |
| 18.3 | 4.42 | 0.1031 | ±0.0011 |
| 19.7 | 4.77 | 0.0723 | ±0.0015 |
| 24.6 | 5.95 | 0.0542 | ±0.0010 |
| 27.0 | 6.53 | 0.0510 | ±0.0011 |
| 30.9 | 7.48 | 0.0438 | ±0.0007 |
| 32.9 | 7.95 | 0.0404 | ±0.0006 |

Limits and warnings
The bars cover the sampling alone. Incoherent scattering, absorption, scattering by several phonons and the modes' widths are left out, as is which Q and E an instrument can reach.
In S5 48% of the rms force at 600 K isn't harmonic, so its values at that temperature and above are rough.
No separate long-range electric term is added to the phonons, so the splitting of longitudinal from transverse optical modes is missing at Γ and rough near it.

Wall time and hardware
The phonons, the pair distributions and the neutron spectra together, in the learned potential, for S5 (54 atoms in the cell): 56 s on one H100 and 20 CPU cores, both shared with up to five other calculations.
